# A swap for F2-1: NaZn6Cu6Ag5I24

Its self-consistent runs, the preliminary ones and those for corrections included. Energies and band edges depend on the cutoff and k-points, and different programs and functionals share no zero. A gap that is reported also takes in k-points off these meshes
| Program | Functional | Cutoff (eV) | Cell | Å³/atom | k-points | Energy (eV) | Band edges on its mesh (eV) | Pressure (GPa) | Largest force (eV/Å) |
| --- | --- | --- | --- | --- | --- | --- | --- | --- | --- |
| Our DFT code | r2scan+rvv10 | 500 | Na1Ag5Cu6Zn6I24 | 32.417 | 6 | −279869.48540 | 6.2559 8.4337 | 0.126 | 0.0201 |
| Our DFT code | r2scan+rvv10 | 500 | Na1Ag5Cu6Zn6I24 | 32.594 | 6 | −279869.48887 | 6.1870 8.3550 | 0.002 | 0.0074 |
| Our DFT code | r2scan+rvv10 | 500 | Na1Ag5Cu6Zn6I24 | 32.594 | 19 | −279869.49553 | 6.1867 8.3549 | −0.000 | 0.0073 |
| Our DFT code | r2scan+rvv10 | 500 | Na2Ag10Cu12Zn12I48 | 32.594 | 2 | −559738.95629 | 6.1887 8.3566 | 0.003 | 0.0094 |
| Our DFT code | r2scan+rvv10 (spin) | 500 | Na2Ag10Cu12Zn12I48 | 32.594 | 2 | −559738.95629 | 6.1887 8.3566 | 0.003 | 0.0094 |
| Our DFT code | r2scan+rvv10 | 500 | Na2Ag10Cu12Zn12I48 | 32.594 | 2 | −559738.91449 | 6.1984 8.3572 | 0.028 | 0.0190 |
| Our DFT code | r2scan+rvv10 (spin) | 500 | Na2Ag10Cu12Zn12I48 | 32.594 | 2 | −559738.91449 | 6.1984 8.3572 | 0.028 | 0.0190 |
| Our DFT code | r2scan+rvv10 | 500 | Na2Ag10Cu12Zn12I48 | 32.594 | 2 | −559738.91463 | 6.1983 8.3566 | 0.021 | 0.0094 |
| Our DFT code | r2scan+rvv10 (spin) | 500 | Na2Ag10Cu12Zn12I48 | 32.594 | 2 | −559738.91463 | 6.1983 8.3566 | 0.021 | 0.0094 |
| Our DFT code | r2scan+rvv10 | 500 | Na1Ag5Cu6Zn6I24 | 32.594 | 10 | −279869.49475 | 6.1867 8.3549 | 0.000 | 0.0073 |
| Our DFT code | r2scan+rvv10 | 500 | Na1Ag5Cu6Zn6I24 | 32.594 | 6 | −279869.48887 | 6.1869 8.3550 |  |  |
| Our DFT code | r2scan+rvv10 | 500 | Na1Ag5Cu6Zn6I24 | 32.594 | 3 | −279869.47127 | 6.1874 8.3552 | 0.004 | 0.0078 |
| Our DFT code | r2scan+rvv10 | 500 | Na2Ag10Cu12Zn12I48 | 32.594 | 6 | −559739.00283 | 6.1880 8.3563 | −0.001 | 0.0093 |
| Our DFT code | r2scan+rvv10 | 500 | Na2Ag10Cu12Zn12I48 | 32.594 | 6 | −559738.96162 | 6.1976 8.3563 | 0.017 | 0.0096 |
| Our DFT code | r2scan+rvv10 | 500 | Na2Ag10Cu12Zn12I48 | 32.594 | 6 | −559738.96114 | 6.1977 8.3569 | 0.024 | 0.0191 |
| Our DFT code | r2scan+rvv10 | 500 | Na2Ag10Cu12Zn12I48 | 32.594 | 2 | −559738.94223 | 6.1875 8.3558 | 0.004 | 0.0150 |
